# A shear to the peak of the stress for S1: Zn3Ag2As2O9

Its self-consistent runs, the preliminary ones and those for corrections included. Energies and band edges depend on the cutoff and k-points, and different programs and functionals share no zero. A gap that is reported also takes in k-points off these meshes
| Program | Functional | Cutoff (eV) | Cell | Å³/atom | k-points | Energy (eV) | Band edges on its mesh (eV) | Pressure (GPa) | Largest force (eV/Å) |
| --- | --- | --- | --- | --- | --- | --- | --- | --- | --- |
| Our DFT code | r2scan+rvv10 | 500 | Ag2Zn3As2O9 | 12.529 | 26 | −40016.07672 | 7.8849 9.2170 | 0.007 | 0.0118 |
| Our DFT code | r2scan+rvv10 | 500 | Ag2Zn3As2O9 | 12.529 | 123 | −40016.07728 | 7.8927 9.2170 | 0.008 | 0.0116 |
| Our DFT code | r2scan+rvv10 | 500 | Ag2Zn3As2O9 | 12.529 | 50 | −40016.07386 | 7.9190 9.2297 | 0.344 | 0.0005 |
| Our DFT code | r2scan+rvv10 | 500 | Ag2Zn3As2O9 | 12.654 | 50 | −40016.07063 | 7.7765 9.0601 | −0.678 | 0.0016 |
| Our DFT code | r2scan+rvv10 | 500 | Ag2Zn3As2O9 | 12.654 | 50 | −40016.06892 | 7.7665 9.0486 | −0.682 | 0.0017 |
| Our DFT code | r2scan+rvv10 | 500 | Ag2Zn3As2O9 | 12.654 | 50 | −40016.06849 | 7.7722 9.0643 | −0.648 | 0.0016 |
| Our DFT code | r2scan+rvv10 | 500 | Ag2Zn3As2O9 | 12.529 | 50 | −40016.07249 | 7.9204 9.2313 | 0.357 | 0.0012 |
| Our DFT code | r2scan+rvv10 | 500 | Ag2Zn3As2O9 | 12.529 | 50 | −40016.07085 | 7.9193 9.2264 | 0.312 | 0.0008 |
| Our DFT code | r2scan+rvv10 | 500 | Ag2Zn3As2O9 | 12.572 | 50 | −40016.07484 | 7.8698 9.1715 | −0.004 | 0.0005 |
| Our DFT code | r2scan+rvv10 | 500 | Ag2Zn3As2O9 | 12.572 | 50 | −40016.07484 | 7.8705 9.1723 | −0.000 | 0.0009 |
| Our DFT code | r2scan+rvv10 | 500 | Ag2Zn3As2O9 | 12.699 | 50 | −40016.03977 | 7.7834 9.0370 | −0.107 | 0.0014 |
| Our DFT code | r2scan+rvv10 | 500 | Ag2Zn3As2O9 | 12.684 | 50 | −40016.03984 | 7.8021 9.0578 | 0.021 | 0.0009 |
| Our DFT code | r2scan+rvv10 | 500 | Ag2Zn3As2O9 | 12.687 | 50 | −40016.03985 | 7.7987 9.0540 | −0.001 | 0.0023 |
| Our DFT code | r2scan+rvv10 | 500 | Ag2Zn3As2O9 | 12.841 | 50 | −40015.93224 | 7.7028 8.8951 | −0.095 | 0.0025 |
| Our DFT code | r2scan+rvv10 | 500 | Ag2Zn3As2O9 | 12.833 | 50 | −40015.93220 | 7.7167 8.9082 | −0.004 | 0.0011 |
| Our DFT code | r2scan+rvv10 | 500 | Ag2Zn3As2O9 | 12.981 | 50 | −40015.77389 | 7.6275 8.7652 | 0.035 | 0.0020 |
| Our DFT code | r2scan+rvv10 | 500 | Ag2Zn3As2O9 | 12.988 | 50 | −40015.77436 | 7.6222 8.7624 | 0.084 | 0.0016 |
| Our DFT code | r2scan+rvv10 | 500 | Ag2Zn3As2O9 | 13.002 | 50 | −40015.77477 | 7.6046 8.7474 | 0.039 | 0.0007 |
| Our DFT code | r2scan+rvv10 | 500 | Ag2Zn3As2O9 | 13.009 | 50 | −40015.77498 | 7.5945 8.7385 | 0.002 | 0.0008 |
| Our DFT code | r2scan+rvv10 | 500 | Ag2Zn3As2O9 | 13.186 | 50 | −40015.60444 | 7.4195 8.5716 | 0.188 | 0.0008 |
| Our DFT code | r2scan+rvv10 | 500 | Ag2Zn3As2O9 | 13.231 | 50 | −40015.60729 | 7.3608 8.5219 | 0.031 | 0.0017 |
| Our DFT code | r2scan+rvv10 | 500 | Ag2Zn3As2O9 | 13.241 | 50 | −40015.60781 | 7.3471 8.5104 | −0.002 | 0.0006 |
| Our DFT code | r2scan+rvv10 | 500 | Ag2Zn3As2O9 | 13.475 | 50 | −40015.42621 | 7.0850 8.2705 | −0.338 | 0.0008 |
| Our DFT code | r2scan+rvv10 | 500 | Ag2Zn3As2O9 | 13.383 | 50 | −40015.42564 | 7.2017 8.3691 | −0.010 | 0.0008 |
| Our DFT code | r2scan+rvv10 | 500 | Ag2Zn3As2O9 | 13.525 | 50 | −40015.22396 | 6.9952 8.2116 | −0.243 | 0.0055 |
| Our DFT code | r2scan+rvv10 | 500 | Ag2Zn3As2O9 | 13.467 | 50 | −40015.22068 | 7.0611 8.2735 | 0.020 | 0.0033 |
| Our DFT code | r2scan+rvv10 | 500 | Ag2Zn3As2O9 | 13.471 | 50 | −40015.22025 | 7.0565 8.2689 | 0.005 | 0.0116 |
| Our DFT code | r2scan+rvv10 | 500 | Ag2Zn3As2O9 | 13.559 | 50 | −40015.00816 | 6.8949 8.1587 | −0.100 | 0.0032 |
| Our DFT code | r2scan+rvv10 | 500 | Ag2Zn3As2O9 | 13.554 | 50 | −40015.00411 | 6.9014 8.1675 | 0.067 | 0.0059 |
| Our DFT code | r2scan+rvv10 | 500 | Ag2Zn3As2O9 | 13.574 | 50 | −40015.00397 | 6.8793 8.1476 | 0.063 | 0.0101 |
| Our DFT code | r2scan+rvv10 | 500 | Ag2Zn3As2O9 | 13.607 | 50 | −40015.00380 | 6.8452 8.1160 | 0.018 | 0.0042 |
| Our DFT code | r2scan+rvv10 | 500 | Ag2Zn3As2O9 | 13.609 | 50 | −40015.00344 | 6.8430 8.1133 | −0.002 | 0.0069 |
| Our DFT code | r2scan+rvv10 | 500 | Ag2Zn3As2O9 | 13.427 | 50 | −40015.32479 | 7.1393 8.3219 | 0.026 | 0.0101 |
| Our DFT code | r2scan+rvv10 | 500 | Ag2Zn3As2O9 | 13.432 | 50 | −40015.32481 | 7.1334 8.3158 | −0.005 | 0.0061 |
| Our DFT code | r2scan+rvv10 | 500 | Ag2Zn3As2O9 | 13.540 | 50 | −40015.11076 | 6.9276 8.1880 | −0.012 | 0.0098 |
| Our DFT code | r2scan+rvv10 | 500 | Ag2Zn3As2O9 | 13.533 | 50 | −40015.11177 | 6.9373 8.1950 | −0.030 | 0.0065 |
| Our DFT code | r2scan+rvv10 | 500 | Ag2Zn3As2O9 | 13.525 | 50 | −40015.11193 | 6.9449 8.2036 | 0.007 | 0.0063 |
